# Phonons of W3I10 in DFT: Bi3SbW3I32

Calculated with VASP (r²SCAN+rVV10) and phonopy.

## The displacements

| Run | Atom | Displacement (Å) | Energy above the undisplaced cell (meV) | Restoring force over displacement (eV/Å²) | Electronic steps |
| --- | --- | --- | --- | --- | --- |
| 1 | I 1 | 0.0200 0.0000 0.0000 | 1.13 | 6.025 | 10 |
| 2 | I 1 | 0.0084 0.0181 −0.0000 | 0.52 | 2.982 | 10 |
| 3 | I 1 | 0.0021 0.0084 0.0180 | 0.77 | 3.929 | 10 |
| 4 | I 2 | 0.0200 0.0000 0.0000 | 0.26 | 1.581 | 10 |
| 5 | I 2 | 0.0084 0.0181 −0.0000 | 0.91 | 4.922 | 10 |
| 6 | I 2 | 0.0021 0.0084 0.0180 | 1.03 | 5.270 | 10 |
| 7 | I 5 | 0.0200 0.0000 0.0000 | 0.80 | 3.788 | 10 |
| 8 | I 5 | 0.0084 0.0181 −0.0000 | 0.37 | 1.717 | 10 |
| 9 | I 5 | 0.0021 0.0084 0.0180 | 1.47 | 6.853 | 10 |
| 10 | I 7 | 0.0200 0.0000 0.0000 | 0.37 | 1.635 | 10 |
| 11 | I 7 | 0.0084 0.0181 −0.0000 | 0.44 | 1.913 | 10 |
| 12 | I 7 | 0.0021 0.0084 0.0180 | 1.18 | 5.570 | 10 |
| 13 | I 8 | 0.0200 0.0000 0.0000 | 0.90 | 4.533 | 10 |
| 14 | I 8 | 0.0084 0.0181 −0.0000 | 0.87 | 4.490 | 10 |
| 15 | I 8 | 0.0021 0.0084 0.0180 | 1.94 | 9.086 | 10 |
| 16 | I 9 | 0.0200 0.0000 0.0000 | 0.12 | 0.843 | 10 |
| 17 | I 9 | 0.0084 0.0181 −0.0000 | 0.19 | 1.090 | 10 |
| 18 | I 9 | 0.0021 0.0084 0.0180 | 1.12 | 5.919 | 10 |
| 19 | I 10 | 0.0200 0.0000 0.0000 | 1.57 | 7.226 | 10 |
| 20 | I 10 | 0.0084 0.0181 −0.0000 | 0.90 | 4.651 | 10 |
| 21 | I 10 | 0.0021 0.0084 0.0180 | 0.96 | 4.856 | 10 |
| 22 | I 13 | 0.0200 0.0000 0.0000 | 0.95 | 5.070 | 10 |
| 23 | I 13 | 0.0084 0.0181 −0.0000 | 1.54 | 8.155 | 10 |
| 24 | I 13 | 0.0021 0.0084 0.0180 | 0.94 | 4.363 | 10 |
| 25 | I 17 | 0.0200 0.0000 0.0000 | 1.55 | 8.425 | 10 |
| 26 | I 17 | 0.0084 0.0181 −0.0000 | 1.46 | 7.668 | 10 |
| 27 | I 17 | 0.0021 0.0084 0.0180 | 1.18 | 6.261 | 10 |
| 28 | I 19 | 0.0200 0.0000 0.0000 | 0.32 | 1.529 | 10 |
| 29 | I 19 | 0.0084 0.0181 −0.0000 | 0.39 | 1.826 | 10 |
| 30 | I 19 | 0.0021 0.0084 0.0180 | 0.97 | 4.655 | 10 |
| 31 | W 21 | 0.0200 0.0000 0.0000 | 4.85 | 23.534 | 10 |
| 32 | W 21 | 0.0084 0.0181 −0.0000 | 4.64 | 22.484 | 10 |
| 33 | W 21 | 0.0021 0.0084 0.0180 | 4.43 | 22.653 | 10 |
| 34 | W 22 | 0.0200 0.0000 0.0000 | 4.63 | 22.686 | 10 |
| 35 | W 22 | 0.0084 0.0181 −0.0000 | 4.67 | 23.094 | 10 |
| 36 | W 22 | 0.0021 0.0084 0.0180 | 4.65 | 22.860 | 10 |
| 37 | W 24 | 0.0200 0.0000 0.0000 | 4.59 | 22.742 | 10 |
| 38 | W 24 | 0.0084 0.0181 −0.0000 | 4.48 | 22.281 | 10 |
| 39 | W 24 | 0.0021 0.0084 0.0180 | 4.85 | 23.259 | 10 |
| 40 | I 1 | −0.0200 −0.0000 −0.0000 | 1.22 | 5.722 | 10 |
| 41 | I 1 | −0.0084 −0.0181 0.0000 | 0.67 | 2.957 | 10 |
| 42 | I 1 | −0.0021 −0.0084 −0.0180 | 0.77 | 3.772 | 10 |
| 43 | I 2 | −0.0200 −0.0000 −0.0000 | 0.38 | 1.607 | 10 |
| 44 | I 2 | −0.0084 −0.0181 0.0000 | 1.00 | 4.643 | 10 |
| 45 | I 2 | −0.0021 −0.0084 −0.0180 | 1.09 | 5.369 | 10 |
| 46 | I 5 | −0.0200 −0.0000 −0.0000 | 0.73 | 3.813 | 10 |
| 47 | I 5 | −0.0084 −0.0181 0.0000 | 0.33 | 1.765 | 10 |
| 48 | I 5 | −0.0021 −0.0084 −0.0180 | 1.25 | 6.736 | 10 |
| 49 | I 7 | −0.0200 −0.0000 −0.0000 | 0.29 | 1.636 | 10 |
| 50 | I 7 | −0.0084 −0.0181 0.0000 | 0.34 | 1.954 | 10 |
| 51 | I 7 | −0.0021 −0.0084 −0.0180 | 1.00 | 5.328 | 10 |
| 52 | I 8 | −0.0200 −0.0000 −0.0000 | 0.91 | 4.472 | 10 |
| 53 | I 8 | −0.0084 −0.0181 0.0000 | 0.94 | 4.554 | 10 |
| 54 | I 8 | −0.0021 −0.0084 −0.0180 | 1.80 | 9.642 | 10 |
| 55 | I 9 | −0.0200 −0.0000 −0.0000 | 0.22 | 0.850 | 10 |
| 56 | I 9 | −0.0084 −0.0181 0.0000 | 0.24 | 1.067 | 10 |
| 57 | I 9 | −0.0021 −0.0084 −0.0180 | 1.33 | 6.317 | 10 |
| 58 | I 10 | −0.0200 −0.0000 −0.0000 | 1.40 | 7.664 | 10 |
| 59 | I 10 | −0.0084 −0.0181 0.0000 | 0.94 | 4.562 | 10 |
| 60 | I 10 | −0.0021 −0.0084 −0.0180 | 0.96 | 4.749 | 10 |
| 61 | I 13 | −0.0200 −0.0000 −0.0000 | 1.06 | 4.967 | 10 |
| 62 | I 13 | −0.0084 −0.0181 0.0000 | 1.63 | 7.721 | 10 |
| 63 | I 13 | −0.0021 −0.0084 −0.0180 | 0.84 | 4.542 | 10 |
| 64 | I 17 | −0.0200 −0.0000 −0.0000 | 1.73 | 7.970 | 10 |
| 65 | I 17 | −0.0084 −0.0181 0.0000 | 1.52 | 7.237 | 10 |
| 66 | I 17 | −0.0021 −0.0084 −0.0180 | 1.24 | 5.879 | 10 |
| 67 | I 19 | −0.0200 −0.0000 −0.0000 | 0.29 | 1.543 | 10 |
| 68 | I 19 | −0.0084 −0.0181 0.0000 | 0.35 | 1.846 | 10 |
| 69 | I 19 | −0.0021 −0.0084 −0.0180 | 0.88 | 4.617 | 10 |
| 70 | W 21 | −0.0200 −0.0000 −0.0000 | 4.67 | 24.085 | 10 |
| 71 | W 21 | −0.0084 −0.0181 0.0000 | 4.45 | 22.945 | 10 |
| 72 | W 21 | −0.0021 −0.0084 −0.0180 | 4.57 | 22.338 | 10 |
| 73 | W 22 | −0.0200 −0.0000 −0.0000 | 4.45 | 22.682 | 10 |
| 74 | W 22 | −0.0084 −0.0181 0.0000 | 4.67 | 23.595 | 10 |
| 75 | W 22 | −0.0021 −0.0084 −0.0180 | 4.60 | 23.401 | 10 |
| 76 | W 24 | −0.0200 −0.0000 −0.0000 | 4.59 | 23.187 | 10 |
| 77 | W 24 | −0.0084 −0.0181 0.0000 | 4.42 | 22.256 | 10 |
| 78 | W 24 | −0.0021 −0.0084 −0.0180 | 4.56 | 23.807 | 10 |

## The run that the report quotes

```
DAV:   4    -0.810051854462E+03   -0.59808E-04   -0.79868E-03  2576   0.262E-01    0.603E-01
DAV:   5    -0.810051743384E+03    0.11108E-03   -0.11535E-03  2512   0.122E-01    0.450E-01
DAV:   6    -0.810051770578E+03   -0.27195E-04   -0.64932E-04  2648   0.930E-02    0.191E-01
DAV:   7    -0.810051751461E+03    0.19117E-04   -0.14576E-04  2440   0.470E-02    0.651E-02
DAV:   8    -0.810051749652E+03    0.18090E-05   -0.27362E-05  2472   0.159E-02    0.320E-02
DAV:   9    -0.810051752438E+03   -0.27857E-05   -0.16239E-05  2360   0.973E-03    0.189E-02
DAV:  10    -0.810051752703E+03   -0.26568E-06   -0.15486E-06  1504   0.397E-03
   1 F= -.81005175E+03 E0= -.81005175E+03  d E =-.142561E-43
```

```
  FREE ENERGIE OF THE ION-ELECTRON SYSTEM (eV)
  ---------------------------------------------------
  free  energy   TOTEN  =      -810.05175270 eV

  energy  without entropy=     -810.05175270  energy(sigma->0) =     -810.05175270
 POSITION                                       TOTAL-FORCE (eV/Angst)
 -----------------------------------------------------------------------------------
     10.36288      9.00599      2.02508         0.006629      0.002974     -0.002311
      5.42907      9.64516      9.37402         0.005309     -0.002163     -0.003224
     10.37831      4.66411      1.01038        -0.001717      0.001950     -0.000455
      5.44450      5.30328      8.35933        -0.069103     -0.008848      0.015587
      6.73833      8.18681      3.85781         0.000970     -0.001163     -0.003805
      9.06904      6.12246      6.52660         0.000073      0.001682     -0.002203
     10.33210      9.77121      5.02593        -0.001237     -0.002509     -0.002427
     13.80216     10.76896      3.07679         0.001076      0.000791     -0.006358
      9.94513     10.43806      7.73262         0.003110      0.000639      0.003055
      7.00760      7.24351      0.32044        -0.017262      0.016437     -0.009636
      2.00522      3.54031      7.30762        -0.017583     -0.018574     -0.023444
      5.86224      3.87121      2.65178        -0.003647     -0.002578     -0.009084
      3.45461      6.92792      2.11016         0.003745      0.001553     -0.003629
      8.79978      7.06576     10.06397         0.002806     -0.002894      0.001180
     12.35277      7.38135      8.27424        -0.018947      0.024138     -0.012245
      5.47527      4.53806      5.35847         0.001500      0.004747      0.014638
     13.09844     12.63778      9.06597         0.002824      0.000081      0.003064
      2.70894      1.67149      1.31844        -0.017621     -0.009000     -0.017116
      9.91194      5.23304      3.90139        -0.001039      0.000404      0.000810
      5.89544      9.07623      6.48301         0.000920      0.002734      0.003369
      2.86342      5.00425      9.54890         0.476260     -0.002358     -0.004526
     10.26254      1.83835      0.47024        -0.080288      0.052736      0.038058
      5.54483     12.47092      9.91416        -0.076817     -0.062812      0.015464
      5.24386      9.03296      1.59094        -0.033204     -0.009447      0.028750
     12.92395      9.30500      0.83547        -0.009512      0.001124      0.003335
     10.56351      5.27631      8.79346        -0.157247      0.010357     -0.026849
 -----------------------------------------------------------------------------------
    total drift:                                0.000282     -0.000037      0.000583
```

## Frequencies at the wave vectors that the supercell holds, in THz

Further known sources of error: the phonons' missing dipole–dipole term; the cell's limited size.
